# Thermal expansion and heat capacity: Se4Si3Cl4, polymorph S6

The nominal charges in Se4Si3Cl4 are Se +4, Si -4 and Cl -1.

Thermal expansion and heat capacity of polymorph S6, from harmonic phonons in the learned potential
| At 300 K | Value | Error bar | The bar covers |
| --- | --- | --- | --- |
| Volume expansion, first order (10⁻⁶/K) | 128.6 | ±79.8 | supercell, mesh and strain; the two theories; the potential against DFT |
| Volume expansion, quasi-harmonic over volume (10⁻⁶/K) | 208.3 | ±80.1 | the two theories; the fit's range; the potential against DFT |
| Grüneisen parameter, αBV/Cv | 1.02 | ±0.64 | supercell, mesh and strain; the two theories; the potential against DFT |
| Cp (J/(K mol of atoms)) | 22.51 | ±1.08 | supercell, mesh and strain; the expansion's bar |
| Vibrational entropy (J/(K mol of atoms)) | 34.35 | ±0.25 | supercell, mesh and strain; the potential against DFT |
| Static bulk modulus (GPa) | 10.5 | ±0.2 | supercell, mesh and strain; the potential against DFT |
| Bulk modulus, quasi-harmonic over volume (GPa) | 6.5 | ±0.1 | the fit's range; the potential against DFT |
| Cp (J/(g K)) | 0.457 | ±0.022 | supercell, mesh and strain; the expansion's bar |
| Debye temperature of the hot limit, from the mean square frequency (K) | 553 | not calculated | nothing |

Linear expansion of S6 at 300 K, to first order (10⁻⁶/K)
| Run | Along a | Along b | Along c | Least principal value | Middle | Greatest |
| --- | --- | --- | --- | --- | --- | --- |
| Main | 20.5 | 50.5 | 50.5 | 19.7 | 41.3 | 67.7 |
| Repeated with other settings | 20.6 | 51.3 | 51.2 | 19.6 | 42.4 | 68.4 |

Against temperature
| T (K) | Volume expansion, first order (10⁻⁶/K) | Volume expansion, quasi-harmonic over volume (10⁻⁶/K) | Cp, first order (J/(g K)) | Bulk modulus, quasi-harmonic over volume (GPa) |
| --- | --- | --- | --- | --- |
| 100 | 119.5 | 138.4 | 0.286 | 9.2 |
| 200 | 126.6 | 169.5 | 0.400 | 7.9 |
| 300 | 128.6 | 208.3 | 0.457 | 6.5 |
| 400 | 129.5 | 275.3 | 0.488 | 4.9 |

Sources of the error bar on the first-order volume expansion of S6, added in quadrature
| Source | Arithmetic | Change (10⁻⁶/K) |
| --- | --- | --- |
| supercell, mesh and strain | 130.45 − 128.64 | 1.81 |
| the two theories | 208.26 − 128.64 | 79.62 |
| the potential against DFT | 128.64 × (1.02²/1.00 − 1) | 5.20 |

Limits and warnings
No bar covers anharmonicity beyond the quasi-harmonic level or the functional's error. The test against DFT enters only as overall ratios of the forces in a fixed cell, and strains nothing, so the potential's error can be far over these bars, most of all in the bulk modulus.
With the force constants interpolated between the supercell's own wave vectors, S6 has imaginary modes down to 0.06i THz, which are left out of any sum that meets them. At q = (−1/31, −2/31, −3/31) in the conventional cell's reciprocal axes, interpolation gives 0.06i THz, and a supercell that holds that wave vector gives 0.12 THz. So that mode is an artefact of the interpolation.
In S6 46% of the rms force at 600 K isn't harmonic, so its values at that temperature and above are rough.
For Cl in S6 51% of the rms force isn't harmonic at 300 K, so that element's motion is rough from there.
No separate long-range electric term is added to the phonons, so the splitting of longitudinal from transverse optical modes is missing at Γ and rough near it.
Values above room temperature assume that the phase survives.

Wall time and hardware
The relaxation and the phonons at rest, under strain and at each volume, with their tests, in the learned potential, for S6 (22 atoms in the cell): 34 s on one H100 and 20 CPU cores, both shared with up to five other calculations.
